# A comparison of methods: NaZn6Cu6Ag5I24

The nominal charges in NaZn6Cu6Ag5I24 are Na +1, Zn +2, Cu +1, Ag +1 and I -1.

VASP's OUTCAR for polymorph F3, relaxed in r2SCAN+D3(BJ)
  FREE ENERGIE OF THE ION-ELECTRON SYSTEM (eV)
  ---------------------------------------------------
  free  energy   TOTEN  =      -834.74000749 eV
  energy  without entropy=     -834.74000749  energy(sigma->0) =     -834.74000749
 Edisp (eV)   -6.23038
  in kB      -2.35437    -1.49906    -1.77273     1.14311     0.03877     0.07342
  external pressure =       -1.88 kB  Pullay stress =        0.00 kB
 VOLUME and BASIS-vectors are now :
 -----------------------------------------------------------------------------
  energy-cutoff  :      600.00
  volume of cell :     1382.54
      direct lattice vectors                 reciprocal lattice vectors
    11.458091996  0.000859708  0.000386475     0.087276882 -0.012930002 -0.039926890
     1.683118610 11.358146318  0.000913828    -0.000006364  0.088044055 -0.007169003
     4.988246116  0.865392591 10.623643409    -0.000003174 -0.000007103  0.094131735
  length of vectors
    11.458092035 11.482176487 11.768317761     0.096843150  0.088335442  0.094131735

VASP's OUTCAR for polymorph F3, relaxed in r2SCAN+D4
  FREE ENERGIE OF THE ION-ELECTRON SYSTEM (eV)
  ---------------------------------------------------
  free  energy   TOTEN  =      -833.42827497 eV
  energy  without entropy=     -833.42827497  energy(sigma->0) =     -833.42827497
  Edisp (eV):   -4.86496
  in kB      -2.32444    -1.51204    -1.74790     1.10012     0.04241     0.06552
  external pressure =       -1.86 kB  Pullay stress =        0.00 kB
 VOLUME and BASIS-vectors are now :
 -----------------------------------------------------------------------------
  energy-cutoff  :      600.00
  volume of cell :     1396.02
      direct lattice vectors                 reciprocal lattice vectors
    11.494753878  0.005128202  0.003242883     0.087013209 -0.012921101 -0.039829396
     1.692733708 11.398437074  0.000247043    -0.000037128  0.087736995 -0.007139004
     5.007174651  0.869253510 10.656918538    -0.000026477  0.000001898  0.093848041
  length of vectors
    11.494755480 11.523441986 11.806663897     0.096564145  0.088026967  0.093848045

VASP's OUTCAR for polymorph F1, relaxed in r2SCAN+D3(BJ)
  FREE ENERGIE OF THE ION-ELECTRON SYSTEM (eV)
  ---------------------------------------------------
  free  energy   TOTEN  =      -834.76012472 eV
  energy  without entropy=     -834.76012472  energy(sigma->0) =     -834.76012472
 Edisp (eV)   -6.19828
  in kB      -1.96399    -1.89054    -2.08835    -0.01081     0.00561    -0.03705
  external pressure =       -1.98 kB  Pullay stress =        0.00 kB
 VOLUME and BASIS-vectors are now :
 -----------------------------------------------------------------------------
  energy-cutoff  :      600.00
  volume of cell :     1388.46
      direct lattice vectors                 reciprocal lattice vectors
    10.300671723 -0.000753792 -0.000300581     0.097077736 -0.047223464  0.004952929
     4.935617342 10.146278225  0.000775688     0.000006708  0.098556366 -0.017296522
     0.456328340  2.331411112 13.284662894     0.000002196 -0.000006823  0.075275896
  length of vectors
    10.300671755 11.283052821 13.495405942     0.108067913  0.100062615  0.075275897

VASP's OUTCAR for polymorph F1, relaxed in r2SCAN+D4
  FREE ENERGIE OF THE ION-ELECTRON SYSTEM (eV)
  ---------------------------------------------------
  free  energy   TOTEN  =      -833.45138365 eV
  energy  without entropy=     -833.45138365  energy(sigma->0) =     -833.45138365
  Edisp (eV):   -4.83691
  in kB      -2.16677    -2.12768    -2.24797    -0.00490     0.00885    -0.03384
  external pressure =       -2.18 kB  Pullay stress =        0.00 kB
 VOLUME and BASIS-vectors are now :
 -----------------------------------------------------------------------------
  energy-cutoff  :      600.00
  volume of cell :     1403.46
      direct lattice vectors                 reciprocal lattice vectors
    10.337738258  0.002035221  0.001130965     0.096741680 -0.047036987  0.004923447
     4.956127770 10.193429432  0.000829278    -0.000017429  0.098112288 -0.017244562
     0.460449730  2.341228282 13.319864695    -0.000008213 -0.000002115  0.075076493
  length of vectors
    10.337738521 11.334425735 13.531894151     0.107683198  0.099616245  0.075076494

VASP's OUTCAR for polymorph F2, relaxed in r2SCAN+D3(BJ)
  FREE ENERGIE OF THE ION-ELECTRON SYSTEM (eV)
  ---------------------------------------------------
  free  energy   TOTEN  =      -834.77043846 eV
  energy  without entropy=     -834.77043846  energy(sigma->0) =     -834.77043846
 Edisp (eV)   -6.27324
  in kB      -1.73214    -1.72178    -1.73086     0.00500    -0.00121    -0.00146
  external pressure =       -1.73 kB  Pullay stress =        0.00 kB
 VOLUME and BASIS-vectors are now :
 -----------------------------------------------------------------------------
  energy-cutoff  :      600.00
  volume of cell :     1374.73
      direct lattice vectors                 reciprocal lattice vectors
    11.482255714  0.007604528  0.005381068     0.087056674  0.025944513  0.036370742
    -3.293761053 11.043056652  0.006520435    -0.000077050  0.090510104  0.036501817
    -3.223600501 -4.372367667 10.834942122    -0.000043189 -0.000067354  0.092253956
  length of vectors
    11.482259493 11.523801656 12.120444298     0.097850974  0.097593379  0.092253991

VASP's OUTCAR for polymorph F2, relaxed in r2SCAN+D4
  FREE ENERGIE OF THE ION-ELECTRON SYSTEM (eV)
  ---------------------------------------------------
  free  energy   TOTEN  =      -833.44238570 eV
  energy  without entropy=     -833.44238570  energy(sigma->0) =     -833.44238570
  Edisp (eV):   -4.89186
  in kB      -2.43505    -2.42529    -2.41433     0.01707     0.02174    -0.01763
  external pressure =       -2.42 kB  Pullay stress =        0.00 kB
 VOLUME and BASIS-vectors are now :
 -----------------------------------------------------------------------------
  energy-cutoff  :      600.00
  volume of cell :     1388.95
      direct lattice vectors                 reciprocal lattice vectors
    11.521844327  0.008336648  0.005504496     0.086755638  0.025850869  0.036250353
    -3.304438598 11.081666162  0.005737386    -0.000082645  0.090195656  0.036386284
    -3.234884923 -4.388694625 10.871509829    -0.000043883 -0.000060689  0.091945987
  length of vectors
    11.521848657 11.563851966 12.162024788     0.097513569  0.097258546  0.091946017

VASP's OUTCAR for polymorph S908, relaxed in r2SCAN+D3(BJ)
  FREE ENERGIE OF THE ION-ELECTRON SYSTEM (eV)
  ---------------------------------------------------
  free  energy   TOTEN  =      -834.65507020 eV
  energy  without entropy=     -834.65507020  energy(sigma->0) =     -834.65507020
 Edisp (eV)   -6.22253
  in kB      -2.85872    -1.84567    -1.95695    -0.01056    -0.04525     0.01575
  external pressure =       -2.22 kB  Pullay stress =        0.00 kB
 VOLUME and BASIS-vectors are now :
 -----------------------------------------------------------------------------
  energy-cutoff  :      600.00
  volume of cell :     1384.39
      direct lattice vectors                 reciprocal lattice vectors
     8.803909861  0.002471800  0.000312746     0.113572658  0.046705461  0.003538871
    -4.372916527 10.633412256  0.001508293    -0.000026528  0.094031769  0.003596738
    -0.228117964 -0.565639895 14.786193081    -0.000002399 -0.000010580  0.067630218
  length of vectors
     8.803910213 11.497471785 14.798766575     0.122852238  0.094100536  0.067630219

VASP's OUTCAR for polymorph S908, relaxed in r2SCAN+D4
  FREE ENERGIE OF THE ION-ELECTRON SYSTEM (eV)
  ---------------------------------------------------
  free  energy   TOTEN  =      -833.28353519 eV
  energy  without entropy=     -833.28353519  energy(sigma->0) =     -833.28353519
  Edisp (eV):   -4.80530
  in kB      -2.57582    -1.58186    -1.70679    -0.01444    -0.03689     0.01516
  external pressure =       -1.95 kB  Pullay stress =        0.00 kB
 VOLUME and BASIS-vectors are now :
 -----------------------------------------------------------------------------
  energy-cutoff  :      600.00
  volume of cell :     1397.05
      direct lattice vectors                 reciprocal lattice vectors
     8.833382678  0.002414297  0.000884215     0.113193833  0.046561414  0.003558253
    -4.387635198 10.667160989 -0.006984334    -0.000025986  0.093737363  0.003659636
    -0.227919040 -0.578853303 14.825043447    -0.000006763  0.000041384  0.067454940
  length of vectors
     8.833383052 11.534284329 14.838090559     0.122447826  0.093808778  0.067454953

VASP's OUTCAR for polymorph S908, relaxed in r2SCAN+rVV10
  FREE ENERGIE OF THE ION-ELECTRON SYSTEM (eV)
  ---------------------------------------------------
  free  energy   TOTEN  =      -814.74080574 eV
  energy  without entropy=     -814.74080574  energy(sigma->0) =     -814.74080574
  in kB      -2.80403    -1.69820    -1.87566    -0.03973    -0.04000     0.01440
  external pressure =       -2.13 kB  Pullay stress =        0.00 kB
 VOLUME and BASIS-vectors are now :
 -----------------------------------------------------------------------------
  energy-cutoff  :      600.00
  volume of cell :     1382.80
      direct lattice vectors                 reciprocal lattice vectors
     8.798879497  0.003289186  0.005770545     0.113631049  0.046806309  0.003489300
    -4.377356050 10.629372690 -0.033859301    -0.000037356  0.094074179  0.003338090
    -0.237854414 -0.524690710 14.784190852    -0.000044438  0.000197183  0.067646103
  length of vectors
     8.798882005 11.495475467 14.795410580     0.122943162  0.094133391  0.067646405

VASP's OUTCAR for polymorph S764, relaxed in r2SCAN+D3(BJ)
  FREE ENERGIE OF THE ION-ELECTRON SYSTEM (eV)
  ---------------------------------------------------
  free  energy   TOTEN  =      -834.69011748 eV
  energy  without entropy=     -834.69011748  energy(sigma->0) =     -834.69011748
 Edisp (eV)   -6.23238
  in kB      -1.59451    -1.54184    -1.74594    -0.01344    -0.00966    -0.03949
  external pressure =       -1.63 kB  Pullay stress =        0.00 kB
 VOLUME and BASIS-vectors are now :
 -----------------------------------------------------------------------------
  energy-cutoff  :      600.00
  volume of cell :     1380.53
      direct lattice vectors                 reciprocal lattice vectors
    10.235595217 -0.000098970  0.000490542     0.097697583 -0.047969538  0.004768340
     4.963318894 10.108914942  0.003297247     0.000001762  0.098927199 -0.016796241
     0.461083642  2.265401146 13.342902007    -0.000003592 -0.000022683  0.074950190
  length of vectors
    10.235595230 11.261647598 13.541701313     0.108943248  0.100342934  0.074950194

VASP's OUTCAR for polymorph S764, relaxed in r2SCAN+D4
  FREE ENERGIE OF THE ION-ELECTRON SYSTEM (eV)
  ---------------------------------------------------
  free  energy   TOTEN  =      -833.32324604 eV
  energy  without entropy=     -833.32324604  energy(sigma->0) =     -833.32324604
  Edisp (eV):   -4.80643
  in kB      -1.79477    -1.74370    -1.93621    -0.01544    -0.00943    -0.03016
  external pressure =       -1.82 kB  Pullay stress =        0.00 kB
 VOLUME and BASIS-vectors are now :
 -----------------------------------------------------------------------------
  energy-cutoff  :      600.00
  volume of cell :     1395.74
      direct lattice vectors                 reciprocal lattice vectors
    10.270402366 -0.001268703  0.001511310     0.097360568 -0.047767689  0.004760219
     4.979042105 10.149100463  0.007711457     0.000014641  0.098536463 -0.016774825
     0.463721427  2.279636342 13.391143665    -0.000010996 -0.000051352  0.074685343
  length of vectors
    10.270402555 11.304652138 13.591707328     0.108551794  0.099954137  0.074685362

VASP's OUTCAR for polymorph S764, relaxed in r2SCAN+rVV10
  FREE ENERGIE OF THE ION-ELECTRON SYSTEM (eV)
  ---------------------------------------------------
  free  energy   TOTEN  =      -814.78308197 eV
  energy  without entropy=     -814.78308197  energy(sigma->0) =     -814.78308197
  in kB      -2.51994    -2.38975    -2.63347    -0.01250     0.03567    -0.00781
  external pressure =       -2.51 kB  Pullay stress =        0.00 kB
 VOLUME and BASIS-vectors are now :
 -----------------------------------------------------------------------------
  energy-cutoff  :      600.00
  volume of cell :     1384.12
      direct lattice vectors                 reciprocal lattice vectors
    10.244616361 -0.000334347 -0.004927663     0.097612964 -0.047921471  0.004746296
     4.968117441 10.118700729 -0.010460282    -0.000004872  0.098811908 -0.016832876
     0.467368057  2.274217359 13.349916059     0.000036027  0.000059735  0.074895401
  length of vectors
    10.244617551 11.272550943 13.550304657     0.108845236  0.100235418  0.074895433

VASP's OUTCAR for polymorph S892, relaxed in r2SCAN+D3(BJ)
  FREE ENERGIE OF THE ION-ELECTRON SYSTEM (eV)
  ---------------------------------------------------
  free  energy   TOTEN  =      -834.65033703 eV
  energy  without entropy=     -834.65033703  energy(sigma->0) =     -834.65033703
 Edisp (eV)   -6.20462
  in kB      -2.40104    -1.54463    -2.02075    -0.01115     0.09271     0.02684
  external pressure =       -1.99 kB  Pullay stress =        0.00 kB
 VOLUME and BASIS-vectors are now :
 -----------------------------------------------------------------------------
  energy-cutoff  :      600.00
  volume of cell :     1386.53
      direct lattice vectors                 reciprocal lattice vectors
     8.867636985 -0.000235048 -0.000370673     0.112769677  0.000811225  0.000992228
    -0.073339926 10.196160424 -0.000870195     0.000003793  0.098078598  0.028542329
    -0.102827885 -4.462826629 15.335404634     0.000002726  0.000005585  0.065210226
  length of vectors
     8.867636996 10.196424221 15.971913799     0.112776960  0.102147324  0.065210227

VASP's OUTCAR for polymorph S892, relaxed in r2SCAN+D4
  FREE ENERGIE OF THE ION-ELECTRON SYSTEM (eV)
  ---------------------------------------------------
  free  energy   TOTEN  =      -833.28505390 eV
  energy  without entropy=     -833.28505390  energy(sigma->0) =     -833.28505390
  Edisp (eV):   -4.77607
  in kB      -2.94161    -2.17574    -2.62125    -0.01288     0.09135     0.03308
  external pressure =       -2.58 kB  Pullay stress =        0.00 kB
 VOLUME and BASIS-vectors are now :
 -----------------------------------------------------------------------------
  energy-cutoff  :      600.00
  volume of cell :     1405.21
      direct lattice vectors                 reciprocal lattice vectors
     8.917487415  0.001584055  0.001688576     0.112138889  0.000785052  0.000962462
    -0.071659533 10.236746369 -0.000576399    -0.000022736  0.097688731  0.028431045
    -0.100755916 -4.480145669 15.393646109    -0.000012302  0.000003572  0.064962827
  length of vectors
     8.917487715 10.236997199 16.032660337     0.112145767  0.101741894  0.064962828

VASP's OUTCAR for polymorph S892, relaxed in r2SCAN+rVV10
  FREE ENERGIE OF THE ION-ELECTRON SYSTEM (eV)
  ---------------------------------------------------
  free  energy   TOTEN  =      -814.74211623 eV
  energy  without entropy=     -814.74211623  energy(sigma->0) =     -814.74211623
  in kB      -2.47644    -1.68115    -2.15543    -0.02519     0.04948    -0.01933
  external pressure =       -2.10 kB  Pullay stress =        0.00 kB
 VOLUME and BASIS-vectors are now :
 -----------------------------------------------------------------------------
  energy-cutoff  :      600.00
  volume of cell :     1384.93
      direct lattice vectors                 reciprocal lattice vectors
     8.864059245 -0.002987459  0.003510567     0.112814982  0.000772236  0.001030938
    -0.069599830 10.189755556 -0.016487208     0.000021852  0.098183848  0.028378838
    -0.109833557 -4.433900748 15.340297915    -0.000025794  0.000105348  0.065218047
  length of vectors
     8.864060444 10.190006587 15.968602924     0.112822336  0.102202871  0.065218137

VASP's OUTCAR for polymorph S894, relaxed in r2SCAN+D3(BJ)
  FREE ENERGIE OF THE ION-ELECTRON SYSTEM (eV)
  ---------------------------------------------------
  free  energy   TOTEN  =      -834.66164408 eV
  energy  without entropy=     -834.66164408  energy(sigma->0) =     -834.66164408
 Edisp (eV)   -6.19769
  in kB      -3.40142    -2.85819    -2.60061    -0.09120     0.08657    -0.00528
  external pressure =       -2.95 kB  Pullay stress =        0.00 kB
 VOLUME and BASIS-vectors are now :
 -----------------------------------------------------------------------------
  energy-cutoff  :      600.00
  volume of cell :     1389.84
      direct lattice vectors                 reciprocal lattice vectors
     8.805413644  0.001653992 -0.001635826     0.113568890 -0.037834236 -0.025384319
     4.241407559 12.730110578  0.002282443    -0.000020078  0.078565737 -0.028636298
     4.277605686  4.520733126 12.399956315     0.000014986 -0.000019453  0.080647368
  length of vectors
     8.805413951 13.418094448 13.874215474     0.122367013  0.083621845  0.080647371

VASP's OUTCAR for polymorph S894, relaxed in r2SCAN+D4
  FREE ENERGIE OF THE ION-ELECTRON SYSTEM (eV)
  ---------------------------------------------------
  free  energy   TOTEN  =      -833.29374399 eV
  energy  without entropy=     -833.29374399  energy(sigma->0) =     -833.29374399
  Edisp (eV):   -4.80707
  in kB      -2.30792    -1.75861    -1.49921    -0.08410     0.08034    -0.00490
  external pressure =       -1.86 kB  Pullay stress =        0.00 kB
 VOLUME and BASIS-vectors are now :
 -----------------------------------------------------------------------------
  energy-cutoff  :      600.00
  volume of cell :     1396.58
      direct lattice vectors                 reciprocal lattice vectors
     8.822641340  0.001943998 -0.001696884     0.113348195 -0.037787351 -0.025331306
     4.250120544 12.745248883  0.005301644    -0.000022794  0.078480110 -0.028606238
     4.286040480  4.529164130 12.422171746     0.000015493 -0.000038656  0.080509970
  length of vectors
     8.822641718 13.435212014 13.899418031     0.122136695  0.083531103  0.080509981

VASP's OUTCAR for polymorph S894, relaxed in r2SCAN+rVV10
  FREE ENERGIE OF THE ION-ELECTRON SYSTEM (eV)
  ---------------------------------------------------
  free  energy   TOTEN  =      -814.75029692 eV
  energy  without entropy=     -814.75029692  energy(sigma->0) =     -814.75029692
  in kB      -2.76925    -2.15544    -1.85948    -0.11170     0.08301    -0.00239
  external pressure =       -2.26 kB  Pullay stress =        0.00 kB
 VOLUME and BASIS-vectors are now :
 -----------------------------------------------------------------------------
  energy-cutoff  :      600.00
  volume of cell :     1383.80
      direct lattice vectors                 reciprocal lattice vectors
     8.792201754  0.010474093 -0.002352547     0.113775232 -0.037698048 -0.025530629
     4.217512317 12.720022002  0.012864656    -0.000101377  0.078678734 -0.028580295
     4.270594862  4.503320708 12.382049657     0.000021722 -0.000088908  0.080786917
  length of vectors
     8.792208308 13.400990089 13.850380196     0.122546967  0.083708941  0.080786968

VASP's OUTCAR for polymorph S875, relaxed in r2SCAN+D3(BJ)
  FREE ENERGIE OF THE ION-ELECTRON SYSTEM (eV)
  ---------------------------------------------------
  free  energy   TOTEN  =      -834.65842833 eV
  energy  without entropy=     -834.65842833  energy(sigma->0) =     -834.65842833
 Edisp (eV)   -6.26084
  in kB      -1.79065    -1.72722    -1.95161    -0.01168     0.00588    -0.05205
  external pressure =       -1.82 kB  Pullay stress =        0.00 kB
 VOLUME and BASIS-vectors are now :
 -----------------------------------------------------------------------------
  energy-cutoff  :      600.00
  volume of cell :     1374.40
      direct lattice vectors                 reciprocal lattice vectors
    10.255269732 -0.001952970  0.000709554     0.097501609 -0.046977748  0.004165404
     4.896524986 10.162703774  0.000448493     0.000019817  0.098390152 -0.015605072
     0.444283392  2.091289303 13.186166420    -0.000005247 -0.000000819  0.075837359
  length of vectors
    10.255269943 11.280802504 13.358363056     0.108308924  0.099619981  0.075837360

VASP's OUTCAR for polymorph S875, relaxed in r2SCAN+D4
  FREE ENERGIE OF THE ION-ELECTRON SYSTEM (eV)
  ---------------------------------------------------
  free  energy   TOTEN  =      -833.28107418 eV
  energy  without entropy=     -833.28107418  energy(sigma->0) =     -833.28107418
  Edisp (eV):   -4.81345
  in kB      -2.25916    -2.18492    -2.38948    -0.00187     0.01037    -0.06874
  external pressure =       -2.28 kB  Pullay stress =        0.00 kB
 VOLUME and BASIS-vectors are now :
 -----------------------------------------------------------------------------
  energy-cutoff  :      600.00
  volume of cell :     1393.40
      direct lattice vectors                 reciprocal lattice vectors
    10.302245982 -0.003505348  0.003308323     0.097048972 -0.046754104  0.004149687
     4.917424582 10.207947110  0.007812946     0.000038337  0.097956356 -0.015591488
     0.449339727  2.108623484 13.248914886    -0.000024256 -0.000046091  0.075486038
  length of vectors
    10.302247109 11.330635894 13.423186837     0.107803846  0.099189433  0.075486056

VASP's OUTCAR for ZnI2, relaxed in r2SCAN+D3(BJ)
  FREE ENERGIE OF THE ION-ELECTRON SYSTEM (eV)
  ---------------------------------------------------
  free  energy   TOTEN  =      -968.34227334 eV
  energy  without entropy=     -968.34227334  energy(sigma->0) =     -968.34227334
 Edisp (eV)   -6.37686
  in kB      -0.79190    -0.79190    -0.82576     0.00000    -0.00000     0.00000
  external pressure =       -0.80 kB  Pullay stress =        0.00 kB
 VOLUME and BASIS-vectors are now :
 -----------------------------------------------------------------------------
  energy-cutoff  :      600.00
  volume of cell :     1776.18
      direct lattice vectors                 reciprocal lattice vectors
     0.000000000-12.274197833 -0.000000000     0.000000000 -0.081471719  0.042410073
   -12.274197833  0.000000000  0.000000000    -0.081471719  0.000000000 -0.042410073
     6.137098916 -6.137098916-11.789652064    -0.000000000  0.000000000 -0.084820145
  length of vectors
    12.274197833 12.274197833 14.639804029     0.091849090  0.091849090  0.084820145

VASP's OUTCAR for ZnI2, relaxed in r2SCAN+D4
  FREE ENERGIE OF THE ION-ELECTRON SYSTEM (eV)
  ---------------------------------------------------
  free  energy   TOTEN  =      -967.01366827 eV
  energy  without entropy=     -967.01366827  energy(sigma->0) =     -967.01366827
  Edisp (eV):   -4.95416
  in kB      -0.71522    -0.71522    -0.83246     0.00000    -0.00000     0.00000
  external pressure =       -0.75 kB  Pullay stress =        0.00 kB
 VOLUME and BASIS-vectors are now :
 -----------------------------------------------------------------------------
  energy-cutoff  :      600.00
  volume of cell :     1806.63
      direct lattice vectors                 reciprocal lattice vectors
     0.000000000-12.381318055 -0.000000000     0.000000000 -0.080766845  0.042426165
   -12.381318055  0.000000000  0.000000000    -0.080766845  0.000000000 -0.042426165
     6.190659027 -6.190659027-11.785180073    -0.000000000  0.000000000 -0.084852331
  length of vectors
    12.381318055 12.381318055 14.681246124     0.091231918  0.091231918  0.084852331

VASP's OUTCAR for NaI, relaxed in r2SCAN+D3(BJ)
  FREE ENERGIE OF THE ION-ELECTRON SYSTEM (eV)
  ---------------------------------------------------
  free  energy   TOTEN  =       -31.33303381 eV
  energy  without entropy=      -31.33303381  energy(sigma->0) =      -31.33303381
 Edisp (eV)   -0.25103
  in kB      -0.17813    -0.17813    -0.17813    -0.00000     0.00000    -0.00000
  external pressure =       -0.18 kB  Pullay stress =        0.00 kB
 VOLUME and BASIS-vectors are now :
 -----------------------------------------------------------------------------
  energy-cutoff  :      600.00
  volume of cell :       64.83
      direct lattice vectors                 reciprocal lattice vectors
     0.000000000  3.188435691  3.188435691    -0.156816712  0.156816712  0.156816712
     3.188435691 -0.000000000  3.188435691     0.156816712 -0.156816712  0.156816712
     3.188435691  3.188435691 -0.000000000     0.156816712  0.156816712 -0.156816712
  length of vectors
     4.509128997  4.509128997  4.509128997     0.271614512  0.271614512  0.271614512

VASP's OUTCAR for NaI, relaxed in r2SCAN+D4
  FREE ENERGIE OF THE ION-ELECTRON SYSTEM (eV)
  ---------------------------------------------------
  free  energy   TOTEN  =       -31.20388020 eV
  energy  without entropy=      -31.20388020  energy(sigma->0) =      -31.20388020
  Edisp (eV):   -0.11843
  in kB      -0.19773    -0.19773    -0.19773    -0.00000     0.00000     0.00000
  external pressure =       -0.20 kB  Pullay stress =        0.00 kB
 VOLUME and BASIS-vectors are now :
 -----------------------------------------------------------------------------
  energy-cutoff  :      600.00
  volume of cell :       66.09
      direct lattice vectors                 reciprocal lattice vectors
    -0.000000000  3.208972323  3.208972323    -0.155813123  0.155813123  0.155813123
     3.208972323 -0.000000000  3.208972323     0.155813123 -0.155813123  0.155813123
     3.208972323  3.208972323 -0.000000000     0.155813123  0.155813123 -0.155813123
  length of vectors
     4.538172180  4.538172180  4.538172180     0.269876246  0.269876246  0.269876246

VASP's OUTCAR for ZnAg2I4, relaxed in r2SCAN+D3(BJ)
  FREE ENERGIE OF THE ION-ELECTRON SYSTEM (eV)
  ---------------------------------------------------
  free  energy   TOTEN  =      -150.07590586 eV
  energy  without entropy=     -150.07590586  energy(sigma->0) =     -150.07590586
 Edisp (eV)   -1.05673
  in kB      -1.41629    -1.41629    -1.35895     0.00000     0.00000     0.00000
  external pressure =       -1.40 kB  Pullay stress =        0.00 kB
 VOLUME and BASIS-vectors are now :
 -----------------------------------------------------------------------------
  energy-cutoff  :      600.00
  volume of cell :      241.76
      direct lattice vectors                 reciprocal lattice vectors
     0.000000000 -6.251951117 -0.000000000     0.000000000 -0.159950067  0.080837564
    -6.251951117 -0.000000000  0.000000000    -0.159950067  0.000000000 -0.080837564
     3.125975558 -3.125975558 -6.185243297    -0.000000000  0.000000000 -0.161675128
  length of vectors
     6.251951117  6.251951117  7.602675913     0.179217007  0.179217007  0.161675128

VASP's OUTCAR for ZnAg2I4, relaxed in r2SCAN+D4
  FREE ENERGIE OF THE ION-ELECTRON SYSTEM (eV)
  ---------------------------------------------------
  free  energy   TOTEN  =      -149.85985947 eV
  energy  without entropy=     -149.85985947  energy(sigma->0) =     -149.85985947
  Edisp (eV):   -0.83393
  in kB      -0.88405    -0.88405    -0.84930     0.00000     0.00000     0.00000
  external pressure =       -0.87 kB  Pullay stress =        0.00 kB
 VOLUME and BASIS-vectors are now :
 -----------------------------------------------------------------------------
  energy-cutoff  :      600.00
  volume of cell :      243.40
      direct lattice vectors                 reciprocal lattice vectors
     0.000000000 -6.261973945 -0.000000000     0.000000000 -0.159694053  0.080550653
    -6.261973945 -0.000000000  0.000000000    -0.159694053  0.000000000 -0.080550653
     3.130986973 -3.130986973 -6.207274354    -0.000000000  0.000000000 -0.161101305
  length of vectors
     6.261973945  6.261973945  7.624723848     0.178859158  0.178859158  0.161101305

VASP's OUTCAR for ZnCu2I4, relaxed in r2SCAN+D3(BJ)
  FREE ENERGIE OF THE ION-ELECTRON SYSTEM (eV)
  ---------------------------------------------------
  free  energy   TOTEN  =      -132.81754746 eV
  energy  without entropy=     -132.81754746  energy(sigma->0) =     -132.81754746
 Edisp (eV)   -1.08659
  in kB      -2.20832    -2.20832    -2.11120     0.00000     0.00000    -0.00000
  external pressure =       -2.18 kB  Pullay stress =        0.00 kB
 VOLUME and BASIS-vectors are now :
 -----------------------------------------------------------------------------
  energy-cutoff  :      600.00
  volume of cell :      212.31
      direct lattice vectors                 reciprocal lattice vectors
    -6.000777790  0.000000000  0.000000000    -0.166645064  0.000000000 -0.084804740
     0.000000000  6.000777790  0.000000000     0.000000000  0.166645064 -0.084804740
     3.000388895 -3.000388895 -5.895896857     0.000000000  0.000000000 -0.169609480
  length of vectors
     6.000777790  6.000777790  7.264039289     0.186982409  0.186982409  0.169609480

VASP's OUTCAR for ZnCu2I4, relaxed in r2SCAN+D4
  FREE ENERGIE OF THE ION-ELECTRON SYSTEM (eV)
  ---------------------------------------------------
  free  energy   TOTEN  =      -132.59168494 eV
  energy  without entropy=     -132.59168494  energy(sigma->0) =     -132.59168494
  Edisp (eV):   -0.85169
  in kB      -2.14721    -2.14721    -2.04320     0.00000    -0.00000     0.00000
  external pressure =       -2.11 kB  Pullay stress =        0.00 kB
 VOLUME and BASIS-vectors are now :
 -----------------------------------------------------------------------------
  energy-cutoff  :      600.00
  volume of cell :      214.39
      direct lattice vectors                 reciprocal lattice vectors
    -6.021219377  0.000000000  0.000000000    -0.166079317 -0.000000000 -0.084555498
    -0.000000000  6.021219377 -0.000000000     0.000000000  0.166079317 -0.084555498
     3.010609688 -3.010609688 -5.913276056    -0.000000000 -0.000000000 -0.169110995
  length of vectors
     6.021219377  6.021219377  7.286588715     0.186365157  0.186365157  0.169110995

VASP's OUTCAR for CuI, relaxed in r2SCAN+D3(BJ)
  FREE ENERGIE OF THE ION-ELECTRON SYSTEM (eV)
  ---------------------------------------------------
  free  energy   TOTEN  =      -144.63035607 eV
  energy  without entropy=     -144.63035607  energy(sigma->0) =     -144.63035607
 Edisp (eV)   -1.38460
  in kB      -5.56792    -5.56792    -5.04114     0.00000     0.00000     0.00000
  external pressure =       -5.39 kB  Pullay stress =        0.00 kB
 VOLUME and BASIS-vectors are now :
 -----------------------------------------------------------------------------
  energy-cutoff  :      600.00
  volume of cell :      209.68
      direct lattice vectors                 reciprocal lattice vectors
     4.101764790 -0.000000000  0.000000000     0.243797500  0.140756552 -0.000000000
    -2.050882395  3.552232508  0.000000000     0.000000000  0.281513104 -0.000000000
     0.000000000  0.000000000 14.390994711    -0.000000000 -0.000000000  0.069487900
  length of vectors
     4.101764790  4.101764790 14.390994711     0.281513104  0.281513104  0.069487900

VASP's OUTCAR for CuI, relaxed in r2SCAN+D4
  FREE ENERGIE OF THE ION-ELECTRON SYSTEM (eV)
  ---------------------------------------------------
  free  energy   TOTEN  =      -144.33188519 eV
  energy  without entropy=     -144.33188519  energy(sigma->0) =     -144.33188519
  Edisp (eV):   -1.06995
  in kB      -6.07510    -6.07510    -5.50509    -0.00000    -0.00000     0.00000
  external pressure =       -5.89 kB  Pullay stress =        0.00 kB
 VOLUME and BASIS-vectors are now :
 -----------------------------------------------------------------------------
  energy-cutoff  :      600.00
  volume of cell :      213.00
      direct lattice vectors                 reciprocal lattice vectors
     4.114821054 -0.000000000  0.000000000     0.243023934  0.140309934 -0.000000000
    -2.057410527  3.563539565  0.000000000     0.000000000  0.280619867 -0.000000000
     0.000000000  0.000000000 14.526095595    -0.000000000 -0.000000000  0.068841623
  length of vectors
     4.114821054  4.114821054 14.526095595     0.280619867  0.280619867  0.068841623

VASP's OUTCAR for CuI, relaxed in r2SCAN+rVV10
  FREE ENERGIE OF THE ION-ELECTRON SYSTEM (eV)
  ---------------------------------------------------
  free  energy   TOTEN  =      -140.9853169237 eV
  energy  without entropy=     -140.9853169237  energy(sigma->0) =     -140.98531692
  in kB       -5.1110701     -5.1110701     -4.6374933      0.0000000      0.0000000      0.0000000
  external PRESSURE =      -4.9532112 kB  Pullay stress =       0.0000000 kB
 VOLUME and BASIS-vectors are now :
 -----------------------------------------------------------------------------
  energy-cutoff  :      600.00
  volume of cell :      210.12
      direct lattice vectors                 reciprocal lattice vectors
     4.104127964  0.000000000  0.000000000     0.243657120  0.140675504  0.000000000
    -2.052063982  3.554279078  0.000000000    -0.000000000  0.281351008  0.000000000
     0.000000000  0.000000000 14.404535512     0.000000000  0.000000000  0.069422579
  length of vectors
     4.104127964  4.104127964 14.404535512     0.281351008  0.281351008  0.069422579

VASP's OUTCAR for AgI, relaxed in r2SCAN+D3(BJ)
  FREE ENERGIE OF THE ION-ELECTRON SYSTEM (eV)
  ---------------------------------------------------
  free  energy   TOTEN  =       -44.75249757 eV
  energy  without entropy=      -44.75249757  energy(sigma->0) =      -44.75249757
 Edisp (eV)   -0.31348
  in kB      -3.16566    -3.16566    -3.16566     0.00000     0.00000     0.00000
  external pressure =       -3.17 kB  Pullay stress =        0.00 kB
 VOLUME and BASIS-vectors are now :
 -----------------------------------------------------------------------------
  energy-cutoff  :      600.00
  volume of cell :       69.48
      direct lattice vectors                 reciprocal lattice vectors
    -0.000000000  3.262898105  3.262898105    -0.153238006  0.153238006  0.153238006
     3.262898105 -0.000000000  3.262898105     0.153238006 -0.153238006  0.153238006
     3.262898105  3.262898105 -0.000000000     0.153238006  0.153238006 -0.153238006
  length of vectors
     4.614434752  4.614434752  4.614434752     0.265416012  0.265416012  0.265416012

VASP's OUTCAR for AgI, relaxed in r2SCAN+D4
  FREE ENERGIE OF THE ION-ELECTRON SYSTEM (eV)
  ---------------------------------------------------
  free  energy   TOTEN  =       -44.69035680 eV
  energy  without entropy=      -44.69035680  energy(sigma->0) =      -44.69035680
  Edisp (eV):   -0.24964
  in kB      -3.08522    -3.08522    -3.08522    -0.00000     0.00000     0.00000
  external pressure =       -3.09 kB  Pullay stress =        0.00 kB
 VOLUME and BASIS-vectors are now :
 -----------------------------------------------------------------------------
  energy-cutoff  :      600.00
  volume of cell :       69.90
      direct lattice vectors                 reciprocal lattice vectors
     0.000000000  3.269488711  3.269488711    -0.152929110  0.152929110  0.152929110
     3.269488711 -0.000000000  3.269488711     0.152929110 -0.152929110  0.152929110
     3.269488711  3.269488711 -0.000000000     0.152929110  0.152929110 -0.152929110
  length of vectors
     4.623755278  4.623755278  4.623755278     0.264880989  0.264880989  0.264880989

VASP's OUTCAR for AgI, relaxed in r2SCAN+rVV10
  FREE ENERGIE OF THE ION-ELECTRON SYSTEM (eV)
  ---------------------------------------------------
  free  energy   TOTEN  =       -43.5987358065 eV
  energy  without entropy=      -43.5987358065  energy(sigma->0) =      -43.59873581
  in kB       -3.7333458     -3.7333458     -3.7333458     -0.0000000     -0.0000000      0.0000000
  external PRESSURE =      -3.7333458 kB  Pullay stress =       0.0000000 kB
 VOLUME and BASIS-vectors are now :
 -----------------------------------------------------------------------------
  energy-cutoff  :      600.00
  volume of cell :       69.58
      direct lattice vectors                 reciprocal lattice vectors
     0.000000000  3.264519333  3.264519333    -0.153161905  0.153161905  0.153161905
     3.264519333  0.000000000  3.264519333     0.153161905 -0.153161905  0.153161905
     3.264519333  3.264519333  0.000000000     0.153161905  0.153161905 -0.153161905
  length of vectors
     4.616727516  4.616727516  4.616727516     0.265284201  0.265284201  0.265284201

VASP's OUTCAR for Na2ZnI4, relaxed in r2SCAN+D3(BJ)
  FREE ENERGIE OF THE ION-ELECTRON SYSTEM (eV)
  ---------------------------------------------------
  free  energy   TOTEN  =      -492.53926711 eV
  energy  without entropy=     -492.53926711  energy(sigma->0) =     -492.53926711
 Edisp (eV)   -3.40329
  in kB       0.00016    -0.24933     0.17588     0.00000     0.00000     0.00000
  external pressure =       -0.02 kB  Pullay stress =        0.00 kB
 VOLUME and BASIS-vectors are now :
 -----------------------------------------------------------------------------
  energy-cutoff  :      600.00
  volume of cell :     1011.89
      direct lattice vectors                 reciprocal lattice vectors
     0.000000000  0.000000000 -7.256724167     0.000000000  0.000000000 -0.137803226
     0.000000000 -9.057607819  0.000000000     0.000000000 -0.110404427  0.000000000
   -15.395055807  0.000000000  0.000000000    -0.064955919  0.000000000  0.000000000
  length of vectors
     7.256724167  9.057607819 15.395055807     0.137803226  0.110404427  0.064955919

VASP's OUTCAR for Na2ZnI4, relaxed in r2SCAN+D4
  FREE ENERGIE OF THE ION-ELECTRON SYSTEM (eV)
  ---------------------------------------------------
  free  energy   TOTEN  =      -491.24128935 eV
  energy  without entropy=     -491.24128935  energy(sigma->0) =     -491.24128935
  Edisp (eV):   -2.05922
  in kB      -0.04640    -0.32965     0.08909     0.00000     0.00000     0.00000
  external pressure =       -0.10 kB  Pullay stress =        0.00 kB
 VOLUME and BASIS-vectors are now :
 -----------------------------------------------------------------------------
  energy-cutoff  :      600.00
  volume of cell :     1029.41
      direct lattice vectors                 reciprocal lattice vectors
     0.000000000  0.000000000 -7.278927584     0.000000000  0.000000000 -0.137382875
     0.000000000 -9.118309099  0.000000000     0.000000000 -0.109669456  0.000000000
   -15.509862672  0.000000000  0.000000000    -0.064475103  0.000000000  0.000000000
  length of vectors
     7.278927584  9.118309099 15.509862672     0.137382875  0.109669456  0.064475103

VASP's OUTCAR for Na2ZnI4, relaxed in r2SCAN+rVV10
  FREE ENERGIE OF THE ION-ELECTRON SYSTEM (eV)
  ---------------------------------------------------
  free  energy   TOTEN  =      -481.2295076968 eV
  energy  without entropy=     -481.2295076968  energy(sigma->0) =     -481.22950770
  in kB       -0.1743086     -0.4942120      0.0531005      0.0000000      0.0000000      0.0000000
  external PRESSURE =      -0.2051400 kB  Pullay stress =       0.0000000 kB
 VOLUME and BASIS-vectors are now :
 -----------------------------------------------------------------------------
  energy-cutoff  :      600.00
  volume of cell :     1014.20
      direct lattice vectors                 reciprocal lattice vectors
     0.000000000  0.000000000 -7.261238431     0.000000000  0.000000000 -0.137717555
     0.000000000 -9.058072776  0.000000000     0.000000000 -0.110398760  0.000000000
   -15.419795435  0.000000000  0.000000000    -0.064851703  0.000000000  0.000000000
  length of vectors
     7.261238431  9.058072776 15.419795435     0.137717555  0.110398760  0.064851703

VASP's OUTCAR for ZnI2 gas, relaxed in r2SCAN+D3(BJ)
  FREE ENERGIE OF THE ION-ELECTRON SYSTEM (eV)
  ---------------------------------------------------
  free  energy   TOTEN  =       -59.10053736 eV
  energy  without entropy=      -59.10053736  energy(sigma->0) =      -59.10053736
 Edisp (eV)   -0.02751
  in kB      -0.01729    -0.01134    -0.01774    -0.00065    -0.00034    -0.00026
  external pressure =       -0.02 kB  Pullay stress =        0.00 kB
 VOLUME and BASIS-vectors are now :
 -----------------------------------------------------------------------------
  energy-cutoff  :      600.00
  volume of cell :     2776.68
      direct lattice vectors                 reciprocal lattice vectors
    13.832070000 -0.000000000 -0.000000000     0.072295759 -0.000000000 -0.000000000
     0.000000000 14.020590000 -0.000000000     0.000000000  0.071323675  0.000000000
     0.000000000 -0.000000000 14.317690000     0.000000000  0.000000000  0.069843669
  length of vectors
    13.832070000 14.020590000 14.317690000     0.072295759  0.071323675  0.069843669

VASP's OUTCAR for ZnI2 gas, relaxed in r2SCAN+D4
  FREE ENERGIE OF THE ION-ELECTRON SYSTEM (eV)
  ---------------------------------------------------
  free  energy   TOTEN  =       -59.09407240 eV
  energy  without entropy=      -59.09407240  energy(sigma->0) =      -59.09407240
  Edisp (eV):   -0.02105
  in kB      -0.01716    -0.01122    -0.01763    -0.00059    -0.00039    -0.00032
  external pressure =       -0.02 kB  Pullay stress =        0.00 kB
 VOLUME and BASIS-vectors are now :
 -----------------------------------------------------------------------------
  energy-cutoff  :      600.00
  volume of cell :     2776.68
      direct lattice vectors                 reciprocal lattice vectors
    13.832070000 -0.000000000 -0.000000000     0.072295759 -0.000000000 -0.000000000
     0.000000000 14.020590000 -0.000000000     0.000000000  0.071323675  0.000000000
     0.000000000 -0.000000000 14.317690000     0.000000000  0.000000000  0.069843669
  length of vectors
    13.832070000 14.020590000 14.317690000     0.072295759  0.071323675  0.069843669

VASP's OUTCAR for ZnI2 gas, relaxed in r2SCAN+rVV10
  FREE ENERGIE OF THE ION-ELECTRON SYSTEM (eV)
  ---------------------------------------------------
  free  energy   TOTEN  =       -57.7512855158 eV
  energy  without entropy=      -57.7512855158  energy(sigma->0) =      -57.75128552
  in kB       -0.0181840     -0.0121769     -0.0186408     -0.0019037      0.0008628      0.0009834
  external PRESSURE =      -0.0163339 kB  Pullay stress =       0.0000000 kB
 VOLUME and BASIS-vectors are now :
 -----------------------------------------------------------------------------
  energy-cutoff  :      600.00
  volume of cell :     2776.68
      direct lattice vectors                 reciprocal lattice vectors
    13.832070000  0.000000000  0.000000000     0.072295759 -0.000000000 -0.000000000
     0.000000000 14.020590000 -0.000000000     0.000000000  0.071323675  0.000000000
     0.000000000 -0.000000000 14.317690000     0.000000000  0.000000000  0.069843669
  length of vectors
    13.832070000 14.020590000 14.317690000     0.072295759  0.071323675  0.069843669
